# A set of vacancies for F3-1: Hf8GaMo4

Its self-consistent runs, the preliminary ones and those for corrections included. Energies and band edges depend on the cutoff and k-points, and different programs and functionals share no zero
| Program | Functional | Cutoff (eV) | Cell | Å³/atom | k-points | Energy (eV) | Pressure (GPa) | Largest force (eV/Å) |
| --- | --- | --- | --- | --- | --- | --- | --- | --- |
| Our DFT code | r2scan+rvv10 | 500 | Hf8Mo4Ga1 | 19.238 | 16 | −149497.58296 | 0.102 | 0.0627 |
| Our DFT code | r2scan+rvv10 | 500 | Hf8Mo4Ga1 | 19.245 | 47 | −149497.60144 | 0.010 | 0.0090 |
| Our DFT code | r2scan+rvv10 | 500 | Hf8Mo4Ga1 | 19.245 | 113 | −149497.59761 | 0.042 | 0.0199 |
| Our DFT code | r2scan+rvv10 | 500 | Hf31Mo16Ga4 | 19.622 | 14 | −582258.83452 | −2.236 | 0.0143 |
| Our DFT code | r2scan+rvv10 (spin) | 500 | Hf31Mo16Ga4 | 19.622 | 14 | −582258.83452 | −2.236 | 0.0144 |
| Our DFT code | r2scan+rvv10 | 500 | Hf8Mo4Ga1 | 19.245 | 183 | −149497.59659 | 0.051 | 0.0237 |
| Our DFT code | r2scan+rvv10 | 500 | Hf8Mo4Ga1 | 19.245 | 55 | −149497.59032 |  |  |
| Our DFT code | r2scan+rvv10 | 500 | Hf8Mo4Ga1 | 19.245 | 34 | −149497.61104 | 0.032 | 0.0272 |
| Our DFT code | r2scan+rvv10 | 500 | Hf31Mo16Ga4 | 19.622 | 82 | −582258.75325 | −2.208 | 0.0262 |
| Our DFT code | r2scan+rvv10 | 500 | Hf32Mo16Ga4 | 19.245 | 14 | −597990.44511 | 0.019 | 0.0116 |
| Our DFT code | r2scan+rvv10 | 500 | Hf32Mo16Ga4 | 19.245 | 82 | −597990.38573 | 0.037 | 0.0202 |
| Our DFT code | r2scan+rvv10 | 500 | Hf32Mo15Ga4 | 19.622 | 10 | −593023.24993 | −1.443 | 0.0204 |
| Our DFT code | r2scan+rvv10 (spin) | 500 | Hf32Mo15Ga4 | 19.622 | 10 | −593023.24993 | −1.443 | 0.0203 |
| Our DFT code | r2scan+rvv10 | 500 | Hf32Mo15Ga4 | 19.622 | 52 | −593023.16920 | −1.428 | 0.0245 |
| Our DFT code | r2scan+rvv10 | 500 | Hf32Mo16Ga4 | 19.245 | 10 | −597990.44485 | 0.016 | 0.0137 |
| Our DFT code | r2scan+rvv10 | 500 | Hf32Mo16Ga3 | 19.622 | 14 | −594198.91193 | −1.765 | 0.0113 |
| Our DFT code | r2scan+rvv10 (spin) | 500 | Hf32Mo16Ga3 | 19.622 | 14 | −594198.91193 | −1.765 | 0.0113 |
| Our DFT code | r2scan+rvv10 | 500 | Hf32Mo16Ga3 | 19.622 | 10 | −594198.40014 | −1.356 | 0.0140 |
| Our DFT code | r2scan+rvv10 (spin) | 500 | Hf32Mo16Ga3 | 19.622 | 10 | −594198.40014 | −1.356 | 0.0140 |
| Our DFT code | r2scan+rvv10 | 500 | Hf32Mo16Ga3 | 19.622 | 82 | −594198.82969 | −1.749 | 0.0212 |
| Our DFT code | r2scan+rvv10 | 500 | Hf32Mo16Ga4 | 19.245 | 14 | −597990.44514 | 0.020 | 0.0102 |
| Our DFT code | r2scan+rvv10 | 500 | Hf32Mo16Ga4 | 19.245 | 82 | −597990.38593 | 0.038 | 0.0186 |
